# Electron–phonon coupling and superconductivity: Sc2Ti3Si3H30, polymorph F3

The DFT runs are in VASP (r²SCAN+rVV10).

The nominal charges in Sc2Ti3Si3H30 are Sc +3, Ti +4, Si +4 and H -1.

Electron–phonon coupling of polymorph F3, by frozen phonons in a supercell of 152 atoms (r²SCAN+rVV10, on the modes of the learned potential PET-MAD, with each group's stiffness from DFT; 3 patterns of signs; Gaussians of 0.15 eV in the average over the Fermi surface)
Structure: F3-1 (P1), 38 atoms; these results are for that ordering alone
| Quantity | Value | Error bar |
| --- | --- | --- |
| Coupling λ | 0.40 | ±0.13 |
| Logarithmic mean phonon (K) | 282 | ±48, from the smaller cell |
| Sommerfeld coefficient, with the factor 1 + λ (mJ/(K² mol of atoms)) | 0.37 | ±0.03 |

Superconducting temperature by Allen and Dynes's formula (K)
| Coulomb repulsion μ*, a setting | At λ = 0.40 | At λ = 0.27 | At λ = 0.52 |
| --- | --- | --- | --- |
| 0 | 6.2 | 1.7 | 12.0 |
| 0.1 | 1.1 | 0.04 | 4.2 |
| 0.13 | 0.48 | under 0.01 | 2.6 |
| 0.16 | 0.15 | under 0.01 | 1.5 |

By group of phonons
| Frequency (THz) | Modes | Part of λ | DFT's stiffness over PET-MAD's |
| --- | --- | --- | --- |
| 3.4 | 21 | 0.025 ± 0.007 | 5.44 |
| 3.9 | 134 | 0.202 ± 0.053 | 0.79 |
| 8.6 | 131 | 0.142 ± 0.010 | 0.88 |
| 31.8 | 100 | 0.027 ± 0.003 | 0.99 |
| 130.7 | 44 | 0.000 ± 0.001 | 1.01 |

Against the smearing. λ and the Sommerfeld coefficient take the density of states at 0.05 eV, 0.112 per eV and atom, the narrowest width that agrees within a tenth with the 0.113 of the carriers' calculation, which interpolates the bands and smears them as at 300 K. Their difference is taken as its error, which that choice keeps under a tenth.
| Gaussians' width (eV) | States per eV and atom at the Fermi level | λ in 152 atoms, at a fixed density of states | λ in 76 atoms, at a fixed density of states |
| --- | --- | --- | --- |
| 0.05 | 0.1117 | 0.330 | 0.221 |
| 0.1 | 0.1152 | 0.382 | 0.288 |
| 0.15 | 0.1274 | 0.395 | 0.300 |
| 0.2 | 0.1368 | 0.396 | 0.294 |
| 0.3 | 0.1453 | 0.398 | 0.295 |

Sources of the error bar on λ
| Sampling | Difference from the smaller cell, its sampling included | Gaussians' width in the average | In the density of states | In quadrature |
| --- | --- | --- | --- | --- |
| 0.054 | 0.095 | 0.066 | 0.004 | 0.128 |

Limits
The strongest group's part scatters by 45% between patterns, pooled over the 6 patterns of both supercells. The main supercell's 3 can't average that out. So λ may be well off in either direction.
The main supercell holds 4 of the phonons' wave vectors, and the smaller one 2. In the smaller one, pairs of different states have 74% of the weight, against 84% in the main one, and the states' own shifts stand in for the rest.
The Coulomb repulsion μ* wasn't calculated, so the temperature is given for several settings, and always with the same mean phonon.
Every mode takes its group's mean correction to the stiffness, though the coupling itself softens the modes that couple most. Using the mean therefore tends to underestimate λ, which no bar covers.
The theory is isotropic and harmonic. Spin polarisation, spin fluctuations and spin–orbit coupling are left out, and no bar covers those or the functional's error.
Relaxed in PET-MAD the atoms moved by up to 0.44 Å, so its curvatures were taken at DFT's positions.
Modes that are imaginary or under 0.25 THz in PET-MAD, which need not be so in DFT, are left out: 23 of the supercell's 453.

Wall time and hardware
Phonons by finite displacements in PET-MAD, supercells of 152 and 76 atoms: 218 s of wall time on 16 virtual x86-64 CPUs (AMD EPYC), loading included
VASP, r²SCAN+rVV10, 38 atoms on 150 wave vectors: 357 s of wall time on 60 virtual x86-64 CPUs
VASP, r²SCAN+rVV10, displaced supercell of 152 atoms on 5 wave vectors: a median of 466 s of wall time each over 30 runs, on 60 virtual x86-64 CPUs
VASP, r²SCAN+rVV10, displaced supercell of 76 atoms on 13 wave vectors: a median of 214 s of wall time each over 30 runs, on 60 virtual x86-64 CPUs
